# A search under pressure: Ti2Si3Se9O

DFT here is VASP in r²SCAN+rVV10.

P1 at 10 GPa, as DFT relaxed it:
R3m; a 3.358, b 3.358, c 80.358, α 90.0, β 90.0, γ 120.0
Ti 3a 0.667 0.333 0.067
Ti 3a 0.333 0.667 0.013
Si 3a 0.000 0.000 0.208
Si 3a 0.667 0.333 0.139
Si 3a 0.000 0.000 0.277
Se 3a 0.667 0.333 0.327
Se 3a 0.000 0.000 0.121
Se 3a 0.333 0.667 0.295
Se 3a 0.333 0.667 0.088
Se 3a 0.667 0.333 0.190
Se 3a 0.667 0.333 0.033
Se 3a 0.667 0.333 0.260
Se 3a 0.333 0.667 0.226
Se 3a 0.333 0.667 0.157
O 3a 0.000 0.000 0.060
Ti has 6 or 7 Se/O at 2.01–2.75 Å; Si has 6 Se at 2.40–2.41 Å.

VASP's OSZICAR for P1 at 10 GPa, and the stress from its OUTCAR, to which the script adds a correction for the finite basis (the Pulay stress):
       N       E                     dE             d eps       ncg     rms          rms(c)
DAV:   1    -0.218249483322E+03   -0.21825E+03   -0.10449E+01 18184   0.330E+01    0.266E+01
DAV:   2    -0.948079896874E+03   -0.72983E+03   -0.50699E+03 18140   0.461E+02    0.109E+02
DAV:   3    -0.195112787545E+03    0.75297E+03   -0.14649E+03 18160   0.184E+02    0.386E+01
DAV:   4    -0.206927473992E+03   -0.11815E+02   -0.37888E+02 16512   0.120E+02    0.190E+01
DAV:   5    -0.207097162799E+03   -0.16969E+00   -0.16624E+02 18440   0.564E+01    0.143E+01
DAV:   6    -0.206075570931E+03    0.10216E+01   -0.30072E+01 15912   0.268E+01    0.118E+01
DAV:   7    -0.204661367137E+03    0.14142E+01   -0.69968E+00 17968   0.125E+01    0.890E+00
DAV:   8    -0.202800985994E+03    0.18604E+01   -0.48389E+00 17632   0.138E+01    0.492E+00
DAV:   9    -0.202354889933E+03    0.44610E+00   -0.90950E-01 18016   0.636E+00    0.354E+00
DAV:  10    -0.202121622842E+03    0.23327E+00   -0.23405E-01 17984   0.342E+00    0.259E+00
DAV:  11    -0.201867160341E+03    0.25446E+00   -0.23785E-01 17144   0.332E+00    0.182E+00
DAV:  12    -0.201785759387E+03    0.81401E-01   -0.93967E-01 18320   0.856E+00    0.189E+00
DAV:  13    -0.201777622120E+03    0.81373E-02   -0.18209E-01 16056   0.199E+00    0.171E+00
DAV:  14    -0.201759947337E+03    0.17675E-01   -0.12794E-02 17824   0.946E-01    0.142E+00
DAV:  15    -0.201712684522E+03    0.47263E-01   -0.41094E-02 18384   0.236E+00    0.522E-01
DAV:  16    -0.201703101978E+03    0.95825E-02   -0.34902E-02 17664   0.165E+00    0.365E-01
DAV:  17    -0.201700787985E+03    0.23140E-02   -0.12893E-02 15848   0.647E-01    0.342E-01
DAV:  18    -0.201699657792E+03    0.11302E-02   -0.56006E-03 16608   0.390E-01    0.267E-01
DAV:  19    -0.201699156454E+03    0.50134E-03   -0.71454E-04 17872   0.227E-01    0.236E-01
DAV:  20    -0.201698282891E+03    0.87356E-03   -0.25578E-03 15280   0.325E-01    0.151E-01
DAV:  21    -0.201698185499E+03    0.97392E-04   -0.86740E-04 14744   0.130E-01    0.141E-01
DAV:  22    -0.201698078130E+03    0.10737E-03   -0.10090E-04 17336   0.848E-02    0.134E-01
DAV:  23    -0.201697724951E+03    0.35318E-03   -0.11910E-04 15800   0.130E-01    0.107E-01
DAV:  24    -0.201697334874E+03    0.39008E-03   -0.49718E-04 18024   0.298E-01    0.435E-02
DAV:  25    -0.201697338511E+03   -0.36366E-05   -0.19763E-04 14672   0.698E-02    0.398E-02
DAV:  26    -0.201697323148E+03    0.15363E-04   -0.17042E-05 11088   0.324E-02    0.372E-02
DAV:  27    -0.201697251285E+03    0.71863E-04   -0.47155E-05 10896   0.706E-02    0.245E-02
DAV:  28    -0.201697217669E+03    0.33616E-04   -0.96670E-05 15664   0.842E-02    0.145E-02
DAV:  29    -0.201697216466E+03    0.12033E-05   -0.45146E-05 14056   0.350E-02    0.666E-03
DAV:  30    -0.201697215648E+03    0.81789E-06   -0.32913E-06  7584   0.208E-02
   1 F= -.20169722E+03 E0= -.20169449E+03  d E =-.546007E-02
  in kB      96.70618    96.70618    96.84951     0.00000    -0.00000     0.00000
  external pressure =       96.75 kB  Pullay stress =        0.00 kB

S2520 at 10 GPa, as DFT relaxed it:
P3m1; a 3.361, b 3.361, c 26.713, α 90.0, β 90.0, γ 120.0
Ti 1c 0.667 0.333 0.093
Ti 1b 0.333 0.667 0.725
Si 1c 0.667 0.333 0.509
Si 1c 0.667 0.333 0.302
Si 1c 0.667 0.333 0.885
Se 1b 0.333 0.667 0.249
Se 1b 0.333 0.667 0.035
Se 1b 0.333 0.667 0.832
Se 1b 0.333 0.667 0.456
Se 1a 0.000 0.000 0.151
Se 1a 0.000 0.000 0.937
Se 1c 0.667 0.333 0.663
Se 1a 0.000 0.000 0.562
Se 1a 0.000 0.000 0.355
O 1a 0.000 0.000 0.747
Ti has 6 or 7 Se/O at 2.03–2.84 Å; Si has 6 Se at 2.39–2.40 Å.

VASP's OSZICAR for S2520 at 10 GPa, and the stress from its OUTCAR, to which the script adds a correction for the finite basis (the Pulay stress):
       N       E                     dE             d eps       ncg     rms          rms(c)
DAV:   1    -0.201879942129E+03   -0.20188E+03   -0.38434E+00  7008   0.146E+01    0.328E+00
DAV:   2    -0.202014772065E+03   -0.13483E+00   -0.31525E+00  7600   0.167E+01    0.542E+00
DAV:   3    -0.201668025737E+03    0.34675E+00   -0.42968E+00  7776   0.164E+01    0.204E+00
DAV:   4    -0.201646310071E+03    0.21716E-01   -0.68770E-01  7752   0.562E+00    0.163E+00
DAV:   5    -0.201622935716E+03    0.23374E-01   -0.17061E-01  7816   0.445E+00    0.755E-01
DAV:   6    -0.201619133809E+03    0.38019E-02   -0.58304E-02  7000   0.189E+00    0.284E-01
DAV:   7    -0.201618095094E+03    0.10387E-02   -0.93001E-03  7168   0.727E-01    0.120E-01
DAV:   8    -0.201618288256E+03   -0.19316E-03   -0.29309E-03  6960   0.305E-01    0.590E-02
DAV:   9    -0.201618281471E+03    0.67853E-05   -0.71603E-04  7312   0.159E-01    0.353E-02
DAV:  10    -0.201618249565E+03    0.31906E-04   -0.30209E-04  6744   0.109E-01    0.163E-02
DAV:  11    -0.201618248362E+03    0.12028E-05   -0.72490E-05  6248   0.534E-02    0.720E-03
DAV:  12    -0.201618248619E+03   -0.25731E-06   -0.13690E-05  4360   0.305E-02
   1 F= -.20161825E+03 E0= -.20161327E+03  d E =-.995774E-02
  in kB      96.16896    96.16896    99.34424     0.00000     0.00000     0.00000
  external pressure =       97.23 kB  Pullay stress =        0.00 kB

S2526 at 10 GPa, as DFT relaxed it:
P3m1; a 3.360, b 3.360, c 26.815, α 90.0, β 90.0, γ 120.0
Ti 1c 0.667 0.333 0.911
Ti 1c 0.667 0.333 0.127
Si 1b 0.333 0.667 0.285
Si 1a 0.000 0.000 0.700
Si 1c 0.667 0.333 0.492
Se 1b 0.333 0.667 0.439
Se 1a 0.000 0.000 0.545
Se 1b 0.333 0.667 0.646
Se 1a 0.000 0.000 0.969
Se 1a 0.000 0.000 0.337
Se 1b 0.333 0.667 0.853
Se 1c 0.667 0.333 0.232
Se 1b 0.333 0.667 0.064
Se 1c 0.667 0.333 0.752
O 1a 0.000 0.000 0.148
Ti has 6 or 7 Se/O at 2.02–2.83 Å; Si has 6 Se at 2.40–2.41 Å.

VASP's OSZICAR for S2526 at 10 GPa, and the stress from its OUTCAR, to which the script adds a correction for the finite basis (the Pulay stress):
       N       E                     dE             d eps       ncg     rms          rms(c)
DAV:   1    -0.242779577488E+03   -0.24278E+03   -0.35471E+01  7888   0.554E+01    0.362E+01
DAV:   2    -0.173153390107E+04   -0.14888E+04   -0.14195E+04  8636   0.769E+02    0.130E+02
DAV:   3    -0.157807073422E+03    0.15737E+04   -0.26115E+03  8172   0.312E+02    0.531E+01
DAV:   4    -0.152188453436E+03    0.56186E+01   -0.12816E+03  7120   0.133E+02    0.250E+01
DAV:   5    -0.208976305771E+03   -0.56788E+02   -0.55507E+02  7648   0.113E+02    0.233E+01
DAV:   6    -0.209113961137E+03   -0.13766E+00   -0.16624E+02  7752   0.688E+01    0.147E+01
DAV:   7    -0.207108002838E+03    0.20060E+01   -0.16852E+01  7824   0.215E+01    0.120E+01
DAV:   8    -0.204758194453E+03    0.23498E+01   -0.10022E+01  8200   0.137E+01    0.910E+00
DAV:   9    -0.204144035171E+03    0.61416E+00   -0.30253E+00  7792   0.996E+00    0.682E+00
DAV:  10    -0.203331455238E+03    0.81258E+00   -0.64751E-01  7464   0.452E+00    0.571E+00
DAV:  11    -0.202608007126E+03    0.72345E+00   -0.67719E-01  8216   0.506E+00    0.394E+00
DAV:  12    -0.202279336064E+03    0.32867E+00   -0.16261E-01  7928   0.284E+00    0.311E+00
DAV:  13    -0.201808173192E+03    0.47116E+00   -0.30584E-01  7744   0.568E+00    0.143E+00
DAV:  14    -0.201740936571E+03    0.67237E-01   -0.16756E-01  7712   0.239E+00    0.913E-01
DAV:  15    -0.201690830050E+03    0.50107E-01   -0.40815E-02  8256   0.123E+00    0.835E-01
DAV:  16    -0.201640617866E+03    0.50212E-01   -0.18446E-01  8224   0.330E+00    0.484E-01
DAV:  17    -0.201636455845E+03    0.41620E-02   -0.38069E-02  7424   0.104E+00    0.207E-01
DAV:  18    -0.201635335233E+03    0.11206E-02   -0.61324E-03  8296   0.434E-01    0.164E-01
DAV:  19    -0.201633763480E+03    0.15718E-02   -0.19822E-03  7864   0.388E-01    0.123E-01
DAV:  20    -0.201632995170E+03    0.76831E-03   -0.20794E-03  8240   0.380E-01    0.683E-02
DAV:  21    -0.201633063143E+03   -0.67973E-04   -0.13864E-03  6136   0.138E-01    0.704E-02
DAV:  22    -0.201632960369E+03    0.10277E-03   -0.25349E-04  8056   0.154E-01    0.409E-02
DAV:  23    -0.201632982757E+03   -0.22388E-04   -0.21728E-04  7312   0.101E-01    0.350E-02
DAV:  24    -0.201632977466E+03    0.52913E-05   -0.13663E-04  6784   0.664E-02    0.259E-02
DAV:  25    -0.201632969885E+03    0.75812E-05   -0.54923E-05  6736   0.432E-02    0.214E-02
DAV:  26    -0.201632953960E+03    0.15925E-04   -0.10040E-05  3792   0.245E-02    0.187E-02
DAV:  27    -0.201632925080E+03    0.28880E-04   -0.33167E-05  4360   0.355E-02    0.113E-02
DAV:  28    -0.201632915650E+03    0.94297E-05   -0.16843E-05  4544   0.260E-02    0.785E-03
DAV:  29    -0.201632913485E+03    0.21652E-05   -0.51911E-06  3456   0.240E-02
   1 F= -.20163291E+03 E0= -.20162927E+03  d E =-.728301E-02
  in kB      95.96744    95.96744    98.23157    -0.00000     0.00000    -0.00000
  external pressure =       96.72 kB  Pullay stress =        0.00 kB

TiSe2 at 10 GPa, as DFT relaxed it:
P-3m1; a 3.406, b 3.406, c 5.577, α 90.0, β 90.0, γ 120.0
Ti 1b 0.000 0.000 0.500
Se 2d 0.333 0.667 0.775
Ti has 6 Se at 2.49 Å.

VASP's OSZICAR for TiSe2 at 10 GPa, and the stress from its OUTCAR, to which the script adds a correction for the finite basis (the Pulay stress):
       N       E                     dE             d eps       ncg     rms          rms(c)
DAV:   1    -0.469177190569E+02   -0.46918E+02   -0.76340E-01  7436   0.756E+00    0.124E+00
DAV:   2    -0.469280110745E+02   -0.10292E-01   -0.65276E-01  7224   0.761E+00    0.137E+00
DAV:   3    -0.468883978018E+02    0.39613E-01   -0.22810E-01  7940   0.454E+00    0.231E-01
DAV:   4    -0.468907505044E+02   -0.23527E-02   -0.61847E-03  6216   0.435E-01    0.521E-02
DAV:   5    -0.468906760244E+02    0.74480E-04   -0.35952E-04  7528   0.163E-01    0.278E-02
DAV:   6    -0.468906694153E+02    0.66091E-05   -0.63126E-05  7336   0.626E-02    0.501E-03
DAV:   7    -0.468906709032E+02   -0.14878E-05   -0.17290E-06  5168   0.853E-03    0.281E-03
DAV:   8    -0.468906716395E+02   -0.73631E-06   -0.38472E-07  3420   0.533E-03
   1 F= -.46890672E+02 E0= -.46888956E+02  d E =-.343206E-02
  in kB      95.57615    95.57615    95.43738     0.00000     0.00000     0.00000
  external pressure =       95.53 kB  Pullay stress =        0.00 kB

SiSe2 at 10 GPa, as DFT relaxed it:
P-3m1; a 3.393, b 3.393, c 5.540, α 90.0, β 90.0, γ 120.0
Si 1b 0.000 0.000 0.500
Se 2d 0.667 0.333 0.754
Si has 6 Se at 2.41 Å.

VASP's OSZICAR for SiSe2 at 10 GPa, and the stress from its OUTCAR, to which the script adds a correction for the finite basis (the Pulay stress):
       N       E                     dE             d eps       ncg     rms          rms(c)
DAV:   1    -0.379976244492E+02   -0.37998E+02   -0.88334E-01  2800   0.277E+00    0.129E+00
DAV:   2    -0.379635035870E+02    0.34121E-01   -0.16356E-01  2624   0.105E+00    0.887E-01
DAV:   3    -0.379644504955E+02   -0.94691E-03   -0.10346E-02  2944   0.347E-01    0.447E-01
DAV:   4    -0.379647699423E+02   -0.31945E-03   -0.11473E-03  2848   0.130E-01    0.298E-02
DAV:   5    -0.379647746142E+02   -0.46719E-05   -0.37604E-05  2816   0.229E-02    0.872E-03
DAV:   6    -0.379647765367E+02   -0.19225E-05   -0.48850E-06  2832   0.770E-03    0.354E-03
DAV:   7    -0.379647769964E+02   -0.45972E-06   -0.42679E-07  2080   0.243E-03
   1 F= -.37964777E+02 E0= -.37964777E+02  d E =-.340556E-13
  in kB      96.82676    96.82676    99.23183    -0.00000     0.00000     0.00000
  external pressure =       97.63 kB  Pullay stress =        0.00 kB

SiO2 at 10 GPa, as DFT relaxed it:
P42/mnm; a 4.128, b 4.128, c 2.653, α 90.0, β 90.0, γ 90.0
Si 2b 0.500 0.500 0.000
O 4f 0.805 0.805 0.000
Si has 6 O at 1.75–1.78 Å.

VASP's OSZICAR for SiO2 at 10 GPa, and the stress from its OUTCAR, to which the script adds a correction for the finite basis (the Pulay stress):
       N       E                     dE             d eps       ncg     rms          rms(c)
DAV:   1    -0.581303297510E+02   -0.58130E+02   -0.76926E-01  3680   0.927E+00    0.200E+00
DAV:   2    -0.581097153494E+02    0.20614E-01   -0.60733E-02  5136   0.293E+00    0.191E+00
DAV:   3    -0.581081626181E+02    0.15527E-02   -0.10339E-02  5072   0.780E-01    0.902E-01
DAV:   4    -0.581081861342E+02   -0.23516E-04   -0.92643E-04  5216   0.443E-01    0.216E-01
DAV:   5    -0.581081541847E+02    0.31949E-04   -0.22382E-04  5128   0.119E-01    0.715E-02
DAV:   6    -0.581081625552E+02   -0.83705E-05   -0.14727E-05  4200   0.292E-02    0.109E-02
DAV:   7    -0.581081614367E+02    0.11185E-05   -0.14755E-06  2656   0.219E-02
   1 F= -.58108161E+02 E0= -.58108161E+02  d E =-.344398E-29
  in kB      96.20387    96.20387    96.42627     0.00000     0.00000     0.00000
  external pressure =       96.28 kB  Pullay stress =        0.00 kB
